# A search under pressure: BaSr2Br3Cl3

DFT here is VASP in r²SCAN+rVV10.

S81 at 5 GPa, as DFT relaxed it:
P-6; a 7.740, b 7.740, c 4.417, α 90.0, β 90.0, γ 120.0
Ba 1a 0.000 0.000 0.000
Sr 1d 0.333 0.667 0.500
Sr 1e 0.667 0.333 0.000
Br 3k 0.919 0.656 0.500
Cl 3j 0.342 0.920 0.000
Ba has 9 Br/Cl at 3.00–3.27 Å; Sr has 9 Br/Cl at 2.92–3.17 Å.

VASP's OSZICAR for S81 at 5 GPa, and the stress from its OUTCAR, to which the script adds a correction for the finite basis (the Pulay stress):
       N       E                     dE             d eps       ncg     rms          rms(c)
DAV:   1    -0.147184823825E+03   -0.14718E+03   -0.25382E+00  1384   0.908E+00    0.168E+01
DAV:   2    -0.147159267447E+03    0.25556E-01   -0.19481E-01  1992   0.319E+00    0.964E+00
DAV:   3    -0.147142563917E+03    0.16704E-01   -0.17838E-01  1664   0.198E+00    0.181E+00
DAV:   4    -0.147140209514E+03    0.23544E-02   -0.32058E-02  1800   0.106E+00    0.664E-01
DAV:   5    -0.147140325017E+03   -0.11550E-03   -0.25419E-03  1776   0.247E-01    0.124E+00
DAV:   6    -0.147139777122E+03    0.54790E-03   -0.17455E-03  1888   0.208E-01    0.166E-01
DAV:   7    -0.147139770319E+03    0.68023E-05   -0.22356E-04  1776   0.689E-02    0.112E-01
DAV:   8    -0.147139763862E+03    0.64568E-05   -0.46011E-05  1872   0.281E-02    0.241E-02
DAV:   9    -0.147139763838E+03    0.24393E-07   -0.55909E-06  1172   0.130E-02
   1 F= -.14713976E+03 E0= -.14713976E+03  d E =-.847579E-18
  in kB      49.74602    49.74602    49.66369    -0.00000    -0.00000     0.00000
  external pressure =       49.72 kB  Pullay stress =        0.00 kB

S82 at 5 GPa, as DFT relaxed it:
Pm; a 7.740, b 4.419, c 20.476, α 90.0, β 100.9, γ 90.0
Ba 1b 0.553 0.500 0.109
Ba 1b 0.779 0.500 0.559
Ba 1b 0.221 0.500 0.443
Sr 1a 0.998 0.000 0.998
Sr 1b 0.443 0.500 0.887
Sr 1b 0.890 0.500 0.781
Sr 1a 0.334 0.000 0.671
Sr 1a 0.664 0.000 0.331
Sr 1b 0.109 0.500 0.220
Br 1a 0.135 0.000 0.863
Br 1a 0.606 0.000 0.805
Br 1a 0.587 0.000 0.994
Br 1a 0.468 0.000 0.533
Br 1a 0.936 0.000 0.468
Br 1a 0.927 0.000 0.674
Br 1a 0.810 0.000 0.196
Br 1a 0.264 0.000 0.136
Br 1a 0.253 0.000 0.327
Cl 1b 0.828 0.500 0.915
Cl 1b 0.246 0.500 0.995
Cl 1b 0.247 0.500 0.753
Cl 1b 0.172 0.500 0.587
Cl 1b 0.586 0.500 0.673
Cl 1b 0.586 0.500 0.415
Cl 1b 0.493 0.500 0.249
Cl 1b 0.913 0.500 0.328
Cl 1b 0.922 0.500 0.082
Ba has 9 Br/Cl at 2.99–3.27 Å; Sr has 9 Br/Cl at 2.87–3.22 Å.

VASP's OSZICAR for S82 at 5 GPa, and the stress from its OUTCAR, to which the script adds a correction for the finite basis (the Pulay stress):
       N       E                     dE             d eps       ncg     rms          rms(c)
DAV:   1    -0.441391374732E+03   -0.44139E+03   -0.57941E+00  2040   0.863E+00    0.213E+01
DAV:   2    -0.441427570930E+03   -0.36196E-01   -0.57172E-01  2895   0.315E+00    0.138E+01
DAV:   3    -0.441412751912E+03    0.14819E-01   -0.13043E-01  2460   0.172E+00    0.440E+00
DAV:   4    -0.441414458635E+03   -0.17067E-02   -0.75454E-02  2475   0.897E-01    0.103E+00
DAV:   5    -0.441413784348E+03    0.67429E-03   -0.49923E-03  2745   0.233E-01    0.242E-01
DAV:   6    -0.441413544476E+03    0.23987E-03   -0.10671E-03  2625   0.937E-02    0.113E-01
DAV:   7    -0.441413546489E+03   -0.20127E-05   -0.16638E-04  2685   0.483E-02    0.298E-02
DAV:   8    -0.441413550658E+03   -0.41693E-05   -0.51006E-05  2475   0.209E-02
   1 F= -.44141355E+03 E0= -.44141355E+03  d E =-.119567E-31
  in kB      49.64333    49.49417    49.73570     0.00000     0.00000    -0.00400
  external pressure =       49.62 kB  Pullay stress =        0.00 kB

S87 at 5 GPa, as DFT relaxed it:
Pmm2; a 4.411, b 13.420, c 7.744, α 90.0, β 90.0, γ 90.0
Ba 2g 0.000 0.170 0.995
Sr 2g 0.000 0.664 0.495
Sr 1c 0.500 0.000 0.495
Sr 1d 0.500 0.500 0.995
Br 2h 0.500 0.791 0.300
Br 1c 0.500 0.000 0.900
Br 2h 0.500 0.700 0.782
Br 1d 0.500 0.500 0.407
Cl 2g 0.000 0.128 0.614
Cl 1a 0.000 0.000 0.248
Cl 2g 0.000 0.622 0.127
Cl 1b 0.000 0.500 0.743
Ba has 9 Br/Cl at 2.98–3.27 Å; Sr has 9 Br/Cl at 2.91–3.19 Å.

VASP's OSZICAR for S87 at 5 GPa, and the stress from its OUTCAR, to which the script adds a correction for the finite basis (the Pulay stress):
       N       E                     dE             d eps       ncg     rms          rms(c)
DAV:   1    -0.294243518516E+03   -0.29424E+03   -0.41302E+00  2528   0.920E+00    0.182E+01
DAV:   2    -0.294272196890E+03   -0.28678E-01   -0.38644E-01  3704   0.338E+00    0.126E+01
DAV:   3    -0.294264697396E+03    0.74995E-02   -0.11854E-01  3008   0.197E+00    0.582E+00
DAV:   4    -0.294263806016E+03    0.89138E-03   -0.72545E-02  3136   0.133E+00    0.132E+00
DAV:   5    -0.294263547197E+03    0.25882E-03   -0.54104E-03  3272   0.261E-01    0.263E-01
DAV:   6    -0.294263148571E+03    0.39863E-03   -0.18448E-03  3488   0.157E-01    0.116E-01
DAV:   7    -0.294263155195E+03   -0.66233E-05   -0.45475E-04  3280   0.769E-02    0.634E-02
DAV:   8    -0.294263149438E+03    0.57571E-05   -0.33285E-05  3072   0.300E-02    0.276E-02
DAV:   9    -0.294263147131E+03    0.23068E-05   -0.18320E-05  2512   0.172E-02
   1 F= -.29426315E+03 E0= -.29426315E+03  d E =-.344354E-32
  in kB      49.59118    49.71567    49.64210     0.00000     0.00000     0.00000
  external pressure =       49.65 kB  Pullay stress =        0.00 kB

SrBrCl at 5 GPa, as DFT relaxed it:
Pnma; a 7.562, b 4.402, c 8.853, α 90.0, β 90.0, γ 90.0
Sr 4c 0.235 0.250 0.126
Br 4c 0.529 0.750 0.170
Cl 4c 0.855 0.250 0.066
Sr has 9 Br/Cl at 2.86–3.25 Å.

VASP's OSZICAR for SrBrCl at 5 GPa, and the stress from its OUTCAR, to which the script adds a correction for the finite basis (the Pulay stress):
       N       E                     dE             d eps       ncg     rms          rms(c)
DAV:   1    -0.185476315964E+03   -0.18548E+03   -0.26684E+00  1692   0.818E+00    0.220E+01
DAV:   2    -0.185463318009E+03    0.12998E-01   -0.71238E-02  2064   0.126E+00    0.120E+01
DAV:   3    -0.185459958904E+03    0.33591E-02   -0.68607E-02  1952   0.106E+00    0.854E-01
DAV:   4    -0.185459028882E+03    0.93002E-03   -0.85128E-03  1920   0.397E-01    0.110E+00
DAV:   5    -0.185459126921E+03   -0.98039E-04   -0.44046E-04  1968   0.944E-02    0.380E-01
DAV:   6    -0.185459120854E+03    0.60675E-05   -0.90273E-05  2032   0.475E-02    0.157E-01
DAV:   7    -0.185459123142E+03   -0.22880E-05   -0.11142E-05  1672   0.142E-02
   1 F= -.18545912E+03 E0= -.18545912E+03  d E =-.648975E-12
  in kB      49.71798    49.62094    49.76968    -0.00000     0.00000     0.00000
  external pressure =       49.70 kB  Pullay stress =        0.00 kB

BaBrCl at 5 GPa, as DFT relaxed it:
Pnma; a 7.772, b 4.648, c 9.204, α 90.0, β 90.0, γ 90.0
Ba 4c 0.760 0.750 0.624
Br 4c 0.532 0.750 0.325
Cl 4c 0.645 0.750 0.935
Ba has 9 Br/Cl at 3.00–3.38 Å.

VASP's OSZICAR for BaBrCl at 5 GPa, and the stress from its OUTCAR, to which the script adds a correction for the finite basis (the Pulay stress):
       N       E                     dE             d eps       ncg     rms          rms(c)
DAV:   1    -0.217973443307E+03   -0.21797E+03   -0.31287E+00  1864   0.905E+00    0.184E+00
DAV:   2    -0.217977491583E+03   -0.40483E-02   -0.21638E-01  2672   0.277E+00    0.125E+00
DAV:   3    -0.217964135981E+03    0.13356E-01   -0.94751E-02  2392   0.110E+00    0.304E-01
DAV:   4    -0.217964408634E+03   -0.27265E-03   -0.13756E-02  2220   0.531E-01    0.218E-01
DAV:   5    -0.217963955203E+03    0.45343E-03   -0.19028E-03  2568   0.187E-01    0.710E-02
DAV:   6    -0.217963950185E+03    0.50182E-05   -0.61330E-04  2392   0.856E-02    0.378E-02
DAV:   7    -0.217963973944E+03   -0.23759E-04   -0.61144E-05  2468   0.318E-02    0.344E-02
DAV:   8    -0.217963957311E+03    0.16633E-04   -0.22309E-05  2188   0.186E-02    0.147E-02
DAV:   9    -0.217963952029E+03    0.52820E-05   -0.24476E-05  2208   0.167E-02    0.359E-03
DAV:  10    -0.217963952420E+03   -0.39049E-06   -0.15002E-06  1216   0.849E-03
   1 F= -.21796395E+03 E0= -.21796395E+03  d E =-.115760E-19
  in kB      49.48882    49.67608    49.69140     0.00000     0.00000     0.00000
  external pressure =       49.62 kB  Pullay stress =        0.00 kB
